# Phonons of BeF2 in DFT: BeCr2Pt2F12

Calculated with VASP (r²SCAN+rVV10) and phonopy.

## The displacements

| Run | Atom | Displacement (Å) | Energy above the undisplaced cell (meV) | Restoring force over displacement (eV/Å²) | Electronic steps |
| --- | --- | --- | --- | --- | --- |
| 1 | Be 1 | −0.0100 0.0173 0.0000 | 10.01 | 18.480 | 7 |
| 2 | Be 1 | 0.0000 0.0000 0.0200 | 9.91 | 17.826 | 7 |
| 3 | F 25 | 0.0200 0.0000 0.0000 | 7.87 | 8.090 | 7 |
| 4 | F 25 | −0.0100 0.0173 0.0000 | 8.15 | 8.708 | 7 |
| 5 | F 25 | 0.0000 0.0000 0.0200 | 8.53 | 11.363 | 7 |
| 6 | Be 1 | 0.0100 −0.0173 0.0000 | 9.86 | 17.422 | 7 |
| 7 | F 25 | −0.0200 0.0000 0.0000 | 7.98 | 7.892 | 7 |
| 8 | F 25 | 0.0100 −0.0173 0.0000 | 8.04 | 8.919 | 7 |
| 9 | F 25 | 0.0000 0.0000 −0.0200 | 8.77 | 11.734 | 7 |
| 10 | Be 1 | 0.0000 0.0000 −0.0200 | 9.91 | 17.816 | 7 |

## The run that the report quotes

```
DAV:   1    -0.492051160203E+03   -0.49205E+03   -0.10313E+01   688   0.164E+01    0.202E+00
DAV:   2    -0.491981115231E+03    0.70045E-01   -0.19799E-01   784   0.260E+00    0.109E+00
DAV:   3    -0.491968615845E+03    0.12499E-01   -0.82693E-02   792   0.993E-01    0.551E-01
DAV:   4    -0.491975353967E+03   -0.67381E-02   -0.80016E-02   792   0.155E+00    0.678E-01
DAV:   5    -0.491966335897E+03    0.90181E-02   -0.36782E-02   776   0.940E-01    0.296E-02
DAV:   6    -0.491966622052E+03   -0.28616E-03   -0.61806E-04   800   0.122E-01    0.288E-02
DAV:   7    -0.491966620498E+03    0.15548E-05   -0.18787E-05   680   0.282E-02
   1 F= -.49196662E+03 E0= -.49196662E+03  d E =-.132075E-20
```

```
  FREE ENERGIE OF THE ION-ELECTRON SYSTEM (eV)
  ---------------------------------------------------
  free  energy   TOTEN  =      -491.96662050 eV

  energy  without entropy=     -491.96662050  energy(sigma->0) =     -491.96662050
 POSITION                                       TOTAL-FORCE (eV/Angst)
 -----------------------------------------------------------------------------------
      2.12021      0.00000      3.42276        -0.008910     -0.015881     -0.356521
      6.74777      0.00000      3.40276         0.000235      0.000376     -0.009252
     -0.19358      4.00759      3.40276         0.000674     -0.001344     -0.011354
      4.43399      4.00759      3.40276        -0.000210     -0.001305     -0.011400
      2.12021      0.00000      8.50689         0.000215     -0.000072      0.016672
      6.74777      0.00000      8.50689         0.000227      0.001071      0.007061
     -0.19358      4.00759      8.50689         0.000171      0.000269      0.008020
      4.43399      4.00759      8.50689         0.000275      0.000275      0.008031
      1.25368      2.17144      0.00000         0.005998     -0.004613      0.011420
      5.88124      2.17144      0.00000        -0.003786     -0.001603      0.008165
     -1.06010      6.17902      0.00000        -0.004682      0.005147      0.011435
      3.56746      6.17902      0.00000         0.005231      0.000670      0.005605
      1.25368      2.17144      5.10413        -0.008269      0.023926      0.013125
      5.88124      2.17144      5.10413         0.001097      0.001674     -0.004977
     -1.06010      6.17902      5.10413         0.020546     -0.044716      0.013363
      3.56746      6.17902      5.10413        -0.004783     -0.003394     -0.007095
     -1.06010      1.83615      1.70138         0.004767     -0.003016     -0.006917
      3.56746      1.83615      1.70138        -0.020257     -0.044174      0.013392
     -3.37389      5.84374      1.70138         0.008095      0.024198      0.013629
      1.25368      5.84374      1.70138        -0.001034      0.002044     -0.004883
     -1.06010      1.83615      6.80551        -0.005190      0.001066      0.005565
      3.56746      1.83615      6.80551         0.004795      0.005614      0.011439
     -3.37389      5.84374      6.80551        -0.005959     -0.004325      0.011465
      1.25368      5.84374      6.80551         0.003836     -0.001219      0.008140
     -1.08145      2.86187      2.86671         0.004781      0.000614      0.009689
      3.54611      2.86187      2.86671         0.006009      0.010177      0.013786
     -3.39523      6.86945      2.86671         0.033090      0.034487      0.053709
      1.23233      6.86945      2.86671         0.004127     -0.001516      0.008801
     -1.08145      2.86187      7.97084         0.003612     -0.003076      0.000761
      3.54611      2.86187      7.97084         0.002521     -0.004176     -0.000685
     -3.39523      6.86945      7.97084         0.003392     -0.003457     -0.002088
      1.23233      6.86945      7.97084         0.002430     -0.003356      0.000219
      1.23233      1.14572      3.93880        -0.027111      0.039733      0.043193
      5.85989      1.14572      3.93880         0.002642      0.002363     -0.001394
     -1.08145      5.15331      3.93880         0.000775      0.014101      0.003606
      3.54611      5.15331      3.93880         0.001980      0.004514     -0.000486
      1.23233      1.14572      9.04294         0.003409      0.000387     -0.012299
      5.85989      1.14572      9.04294         0.004377      0.000507     -0.010005
     -1.08145      5.15331      9.04294         0.004270     -0.000287     -0.010923
      3.54611      5.15331      9.04294         0.003220      0.000808     -0.009475
      0.70539      3.51322      4.56808        -0.001100     -0.008438      0.006323
      5.33296      3.51322      4.56808        -0.001746     -0.003795      0.008353
     -1.60839      7.52081      4.56808         0.060932     -0.024843      0.119658
      3.01918      7.52081      4.56808        -0.001570     -0.002720      0.007593
      0.70539      3.51322      9.67222        -0.005355     -0.000117     -0.000155
      5.33296      3.51322      9.67222        -0.004112     -0.001076     -0.000111
     -1.60839      7.52081      9.67222        -0.004511     -0.002363     -0.004981
      3.01918      7.52081      9.67222        -0.004966     -0.001620      0.000752
      0.37606      1.64009      1.16533        -0.005868      0.007923      0.005210
      5.00362      1.64009      1.16533         0.011136      0.008885     -0.001022
     -1.93772      5.64768      1.16533         0.003697     -0.001838      0.000656
      2.68984      5.64768      1.16533        -0.001193      0.003758      0.006279
      0.37606      1.64009      6.26946         0.005569      0.001978      0.000551
      5.00362      1.64009      6.26946        -0.002724      0.001987      0.005305
     -1.93772      5.64768      6.26946         0.003632      0.011490     -0.003005
      2.68984      5.64768      6.26946        -0.000170      0.004238      0.005241
      2.68984      2.36750      0.53605        -0.003561      0.003139     -0.012712
      7.31740      2.36750      0.53605         0.000279     -0.004040     -0.004502
      0.37606      6.37509      0.53605         0.002775     -0.006268     -0.004445
      5.00362      6.37509      0.53605        -0.005458     -0.006276     -0.009268
      2.68984      2.36750      5.64019        -0.003553     -0.010198     -0.008945
      7.31740      2.36750      5.64019         0.001315     -0.004541     -0.003365
      0.37606      6.37509      5.64019        -0.011011      0.000556     -0.010648
      5.00362      6.37509      5.64019         0.006069     -0.000294     -0.004461
      3.01918      0.49437      2.23743        -0.058297     -0.014124      0.101300
      7.64674      0.49437      2.23743        -0.005579      0.002504     -0.000719
      0.70539      4.50196      2.23743        -0.005433      0.001421      0.000067
      5.33296      4.50196      2.23743        -0.006083     -0.003399     -0.001997
      3.01918      0.49437      7.34156        -0.002661      0.002799     -0.013246
      7.64674      0.49437      7.34156        -0.002185      0.003581     -0.007471
      0.70539      4.50196      7.34156        -0.003066      0.004126     -0.008362
      5.33296      4.50196      7.34156        -0.001810      0.005075     -0.008411
 -----------------------------------------------------------------------------------
    total drift:                               -0.008545     -0.004290      0.001700
```

## Frequencies at the wave vectors that the supercell holds, in THz

(0.000, 0.000, 0.500): 1.60 3.51 3.51 3.96 4.43 4.43 4.51 6.45 6.45 9.54 9.54 9.54 10.52 11.98 11.98 14.47 14.47 20.61 21.86 22.15 22.15 23.75 23.90 24.17 24.17 28.36 28.36

(0.000, 0.500, 0.000): 1.67 3.09 3.29 3.44 4.13 5.45 6.75 7.47 7.61 8.21 8.98 9.48 9.95 11.50 12.21 12.71 16.31 18.17 21.90 22.16 22.33 24.11 24.19 24.92 25.60 27.06 28.15

(0.000, 0.500, 0.500): 1.71 1.90 3.30 4.25 4.55 5.76 6.84 7.24 7.59 8.11 9.00 9.50 10.13 11.19 11.68 13.50 15.52 18.00 22.03 22.08 22.16 24.05 24.51 25.06 25.97 26.75 27.58
